# Optical properties: Hf8GaMo4, polymorph F2

Hf8GaMo4 is treated as an alloy, with no charges.

Optical properties of Hf8GaMo4 in polymorph F2
Structure: F2-1 (C2/m), 26 atoms, standing for 100% of the weight at 300 K
That share includes any other orderings that were assigned to it
Method: independent electrons in r²SCAN+rVV10, with an assumed damping of 0.1 eV
Left out: excitons, local fields (not in the ±; a field response has them), transitions that need a phonon, spin–orbit coupling in the spectrum, bands over 17 eV up

VASP, squared plasma energy along x, y, z (eV²; no gap; filling smeared by 0.2 eV; no spin)
6×3×2: 2.926, 28.199, 2.287
7×3×2: 4.128, 21.331, 1.785
8×3×2: 3.860, 21.311, 1.831
mean: 3.638, 23.614, 1.968
used in its place: principal plasma energies from a separate interpolation of the bands in BoltzTraP2 (their errors aren't in the ± below), along their own axes: 1.189 eV along (-0.02, 0.00, 1.00), 1.707 eV along (1.00, 0.00, 0.02) and 4.647 eV along (0.00, 1.00, 0.00)
no free electrons' plasma edge (ε₁ is already positive at 0.1 eV) along: x, z

Colour of reflected daylight (CIELAB)
L* 78, a* 1, b* 0

Values (of the mean spectrum of three close k-meshes; ± is their scatter, and at least the last digit; the count along a₂ and a₃ wasn't varied)
Plasma energy of the free electrons, as a root mean square (eV): 2.94
Least principal plasma energy (eV): 1.19
Greatest principal plasma energy (eV): 4.65
Plasma edge along y, where ε₁ first rises through zero (eV): 1.65 ± 0.08
Reflectance at 193 nm (%): 51.5 ± 0.4
Reflectance at 450 nm (%): 53.0 ± 0.5
Reflectance at 589 nm (%): 52.7 ± 0.1
Reflectance at 1550 nm (%): 73.4 ± 1.1

Wall time and hardware
Rough PBE steps, only to start the orbitals (for the spectrum; the 2 starts that it took to settle the electrons), in VASP at 600 eV, 26 atoms of F2-1 (C2/m), 42 k-points, 190 bands: 4129 s on 16 CPU cores (Intel(R) Xeon(R) Processor)
r²SCAN+rVV10, self-consistent (for the spectrum; the 2 passes that it took to settle the electrons), in VASP at 600 eV, 26 atoms of F2-1 (C2/m), 42 k-points, 190 bands: 13432 s on 16 CPU cores (Intel(R) Xeon(R) Processor)
r²SCAN+rVV10, dielectric function at the held density (for the spectrum), in VASP at 600 eV, 26 atoms of F2-1 (C2/m), 18 k-points, 320 bands: 452 s on 16 CPU cores (Intel(R) Xeon(R) Processor)
r²SCAN+rVV10, dielectric function at the held density (for the spectrum), in VASP at 600 eV, 26 atoms of F2-1 (C2/m), 22 k-points, 320 bands: 532 s on 16 CPU cores (Intel(R) Xeon(R) Processor)
r²SCAN+rVV10, dielectric function at the held density (for the spectrum), in VASP at 600 eV, 26 atoms of F2-1 (C2/m), 26 k-points, 320 bands: 658 s on 16 CPU cores (Intel(R) Xeon(R) Processor)
